# A comparison of methods: K2NaCa6Ta6Tl2CuO24 (part 1 of 2)

The nominal charges in K2NaCa6Ta6Tl2CuO24 are K +1, Na +1, Ca +2, Ta +5, Tl +1, Cu +1 and O -2.

VASP's OUTCAR for polymorph F1, relaxed in r2SCAN+D3(BJ)
  FREE ENERGIE OF THE ION-ELECTRON SYSTEM (eV)
  ---------------------------------------------------
  free  energy   TOTEN  =      -784.80304269 eV
  energy  without entropy=     -784.80304269  energy(sigma->0) =     -784.80304269
 Edisp (eV)   -4.04191
  in kB      -1.84240    -1.65343    -1.78683     0.00000    -0.00000     0.00593
  external pressure =       -1.76 kB  Pullay stress =        0.00 kB
 VOLUME and BASIS-vectors are now :
 -----------------------------------------------------------------------------
  energy-cutoff  :      600.00
  volume of cell :      664.76
      direct lattice vectors                 reciprocal lattice vectors
    -3.316273934  0.000000000  7.426360744     0.000016706 -0.000000000  0.134662917
     5.509589216 -8.123907510 -0.000683500     0.090755895 -0.061546737  0.040527443
     5.509589216  8.123907510 -0.000683500     0.090755895  0.061546737  0.040527443
  length of vectors
     8.133173225  9.815979169  9.815979169     0.134662918  0.116906402  0.116906402

VASP's OUTCAR for polymorph F1, relaxed in r2SCAN+D4
  FREE ENERGIE OF THE ION-ELECTRON SYSTEM (eV)
  ---------------------------------------------------
  free  energy   TOTEN  =      -783.22427110 eV
  energy  without entropy=     -783.22427110  energy(sigma->0) =     -783.22427110
  Edisp (eV):   -2.44579
  in kB      -1.89064    -1.58407    -1.77689     0.00000    -0.00000     0.00976
  external pressure =       -1.75 kB  Pullay stress =        0.00 kB
 VOLUME and BASIS-vectors are now :
 -----------------------------------------------------------------------------
  energy-cutoff  :      600.00
  volume of cell :      668.37
      direct lattice vectors                 reciprocal lattice vectors
    -3.321661568  0.000000000  7.436016742     0.000029894 -0.000000000  0.134493954
     5.517326444 -8.146320671 -0.001226324     0.090632601 -0.061377402  0.040485496
     5.517326444  8.146320671 -0.001226324     0.090632601  0.061377402  0.040485496
  length of vectors
     8.144186918  9.838873568  9.838873568     0.134493958  0.116707024  0.116707024

VASP's OUTCAR for polymorph F1, relaxed in r2SCAN+rVV10
  FREE ENERGIE OF THE ION-ELECTRON SYSTEM (eV)
  ---------------------------------------------------
  free  energy   TOTEN  =      -769.56728214 eV
  energy  without entropy=     -769.56728214  energy(sigma->0) =     -769.56728214
  in kB      -1.55449    -1.77058    -2.00263    -0.00000    -0.00000    -0.00103
  external pressure =       -1.78 kB  Pullay stress =        0.00 kB
 VOLUME and BASIS-vectors are now :
 -----------------------------------------------------------------------------
  energy-cutoff  :      600.00
  volume of cell :      664.77
      direct lattice vectors                 reciprocal lattice vectors
    -3.324412883  0.000000000  7.422718975    -0.000171533 -0.000000000  0.134644698
     5.508923168 -8.123932800  0.007018206     0.090710083 -0.061546546  0.040626322
     5.508923168  8.123932800  0.007018206     0.090710083  0.061546546  0.040626322
  length of vectors
     8.133171460  9.815628756  9.815628756     0.134644807  0.116905066  0.116905066

VASP's OUTCAR for polymorph S2, relaxed in r2SCAN+D3(BJ)
  FREE ENERGIE OF THE ION-ELECTRON SYSTEM (eV)
  ---------------------------------------------------
  free  energy   TOTEN  =      -784.81853505 eV
  energy  without entropy=     -784.81853505  energy(sigma->0) =     -784.81853505
 Edisp (eV)   -4.04503
  in kB      -0.73942    -0.89890    -0.94159     0.00000     0.00000     0.12390
  external pressure =       -0.86 kB  Pullay stress =        0.00 kB
 VOLUME and BASIS-vectors are now :
 -----------------------------------------------------------------------------
  energy-cutoff  :      600.00
  volume of cell :      664.16
      direct lattice vectors                 reciprocal lattice vectors
    -3.315762221 -0.000000000  7.431499090     0.000008832 -0.000000000  0.134566293
     5.502956429 -8.120465811 -0.000361185     0.090862911 -0.061572822  0.040540920
     5.502956429  8.120465811 -0.000361185     0.090862911  0.061572822  0.040540920
  length of vectors
     8.137656778  9.809408473  9.809408473     0.134566293  0.117007894  0.117007894

VASP's OUTCAR for polymorph S2, relaxed in r2SCAN+D4
  FREE ENERGIE OF THE ION-ELECTRON SYSTEM (eV)
  ---------------------------------------------------
  free  energy   TOTEN  =      -783.23808273 eV
  energy  without entropy=     -783.23808273  energy(sigma->0) =     -783.23808273
  Edisp (eV):   -2.44187
  in kB      -2.15117    -2.11803    -2.37677    -0.00000    -0.00000     0.26478
  external pressure =       -2.22 kB  Pullay stress =        0.00 kB
 VOLUME and BASIS-vectors are now :
 -----------------------------------------------------------------------------
  energy-cutoff  :      600.00
  volume of cell :      669.37
      direct lattice vectors                 reciprocal lattice vectors
    -3.324708520 -0.000000000  7.444631440     0.000048977 -0.000000000  0.134346857
     5.514110568 -8.154339161 -0.002010207     0.090691220 -0.061317047  0.040501921
     5.514110568  8.154339161 -0.002010207     0.090691220  0.061317047  0.040501921
  length of vectors
     8.153295286  9.843712031  9.843712031     0.134346866  0.116726532  0.116726532

VASP's OUTCAR for polymorph S2, relaxed in r2SCAN+rVV10
  FREE ENERGIE OF THE ION-ELECTRON SYSTEM (eV)
  ---------------------------------------------------
  free  energy   TOTEN  =      -769.57733014 eV
  energy  without entropy=     -769.57733014  energy(sigma->0) =     -769.57733014
  in kB      -1.93691    -1.87671    -2.04771    -0.00000    -0.00000     0.04631
  external pressure =       -1.95 kB  Pullay stress =        0.00 kB
 VOLUME and BASIS-vectors are now :
 -----------------------------------------------------------------------------
  energy-cutoff  :      600.00
  volume of cell :      664.41
      direct lattice vectors                 reciprocal lattice vectors
    -3.327171513 -0.000000000  7.427476480    -0.000195928 -0.000000000  0.134547463
     5.504739537 -8.119755895  0.008015984     0.090771608 -0.061578206  0.040661550
     5.504739537  8.119755895  0.008015984     0.090771608  0.061578206  0.040661550
  length of vectors
     8.138640989  9.809824535  9.809824535     0.134547605  0.116981716  0.116981716

VASP's OUTCAR for polymorph F2, relaxed in r2SCAN+D3(BJ)
  FREE ENERGIE OF THE ION-ELECTRON SYSTEM (eV)
  ---------------------------------------------------
  free  energy   TOTEN  =      -784.78473799 eV
  energy  without entropy=     -784.78473799  energy(sigma->0) =     -784.78473799
 Edisp (eV)   -4.02668
  in kB      -0.74920    -0.93558    -1.28685     0.00000    -0.00000     0.17919
  external pressure =       -0.99 kB  Pullay stress =        0.00 kB
 VOLUME and BASIS-vectors are now :
 -----------------------------------------------------------------------------
  energy-cutoff  :      600.00
  volume of cell :      667.56
      direct lattice vectors                 reciprocal lattice vectors
    -2.005356747  0.000000000  6.407985932    -0.000006275 -0.000000000  0.156053310
     6.386900482 -8.155383045  0.000256819     0.078284249 -0.061309199  0.024498781
     6.386900482  8.155383045  0.000256819     0.078284249  0.061309199  0.024498781
  length of vectors
     6.714442597 10.358705056 10.358705056     0.156053310  0.102408163  0.102408163

VASP's OUTCAR for polymorph F2, relaxed in r2SCAN+D4
  FREE ENERGIE OF THE ION-ELECTRON SYSTEM (eV)
  ---------------------------------------------------
  free  energy   TOTEN  =      -783.21313093 eV
  energy  without entropy=     -783.21313093  energy(sigma->0) =     -783.21313093
  Edisp (eV):   -2.43714
  in kB      -2.38814    -2.33814    -2.88109    -0.00000    -0.00000     0.19698
  external pressure =       -2.54 kB  Pullay stress =        0.00 kB
 VOLUME and BASIS-vectors are now :
 -----------------------------------------------------------------------------
  energy-cutoff  :      600.00
  volume of cell :      671.44
      direct lattice vectors                 reciprocal lattice vectors
    -2.008613539  0.000000000  6.416191771    -0.000000767 -0.000000000  0.155855450
     6.396551563 -8.180058551  0.000031493     0.078166997 -0.061124257  0.024470480
     6.396551563  8.180058551  0.000031493     0.078166997  0.061124257  0.024470480
  length of vectors
     6.723246626 10.384085410 10.384085410     0.155855450  0.102201070  0.102201070

VASP's OUTCAR for polymorph F2, relaxed in r2SCAN+rVV10
  FREE ENERGIE OF THE ION-ELECTRON SYSTEM (eV)
  ---------------------------------------------------
  free  energy   TOTEN  =      -769.55521741 eV
  energy  without entropy=     -769.55521741  energy(sigma->0) =     -769.55521741
  in kB      -0.36751    -0.49925    -1.35793     0.00000     0.00000     0.48761
  external pressure =       -0.74 kB  Pullay stress =        0.00 kB
 VOLUME and BASIS-vectors are now :
 -----------------------------------------------------------------------------
  energy-cutoff  :      600.00
  volume of cell :      667.44
      direct lattice vectors                 reciprocal lattice vectors
    -2.010218876 -0.000000000  6.408473444    -0.000116192  0.000000000  0.156006955
     6.386361732 -8.152103304  0.004756496     0.078273551 -0.061333865  0.024552957
     6.386361732  8.152103304  0.004756496     0.078273551  0.061333865  0.024552957
  length of vectors
     6.716361501 10.355791958 10.355791958     0.156006998  0.102427728  0.102427728

VASP's OUTCAR for polymorph S5, relaxed in r2SCAN+D3(BJ)
  FREE ENERGIE OF THE ION-ELECTRON SYSTEM (eV)
  ---------------------------------------------------
  free  energy   TOTEN  =      -784.74451556 eV
  energy  without entropy=     -784.74451556  energy(sigma->0) =     -784.74451556
 Edisp (eV)   -4.05344
  in kB      -2.14079    -2.00022    -2.12927     0.00773    -0.07335    -0.02000
  external pressure =       -2.09 kB  Pullay stress =        0.00 kB
 VOLUME and BASIS-vectors are now :
 -----------------------------------------------------------------------------
  energy-cutoff  :      600.00
  volume of cell :      662.80
      direct lattice vectors                 reciprocal lattice vectors
     8.135186768 -0.002065303  0.001560970     0.122922925 -0.029196773 -0.039238656
     1.966550517  8.286628579 -0.005318103     0.000035462  0.120651764 -0.025180171
     3.625111302  2.050588445  9.830579291    -0.000019499  0.000069906  0.101716014
  length of vectors
     8.135187180  8.516781225 10.676452319     0.132295764  0.123251330  0.101716040

VASP's OUTCAR for polymorph S5, relaxed in r2SCAN+D4
  FREE ENERGIE OF THE ION-ELECTRON SYSTEM (eV)
  ---------------------------------------------------
  free  energy   TOTEN  =      -783.16400642 eV
  energy  without entropy=     -783.16400642  energy(sigma->0) =     -783.16400642
  Edisp (eV):   -2.45106
  in kB      -1.00504    -1.29749    -1.13467     0.03291     0.01905    -0.05681
  external pressure =       -1.15 kB  Pullay stress =        0.00 kB
 VOLUME and BASIS-vectors are now :
 -----------------------------------------------------------------------------
  energy-cutoff  :      600.00
  volume of cell :      667.48
      direct lattice vectors                 reciprocal lattice vectors
     8.146348670 -0.003095240  0.003016274     0.122757845 -0.029094674 -0.039208167
     1.968202598  8.318351691 -0.010391216     0.000054937  0.120171826 -0.025056224
     3.631581117  2.051634669  9.847780578    -0.000037542  0.000135715  0.101531293
  length of vectors
     8.146349816  8.548035114 10.694688800     0.132110821  0.122756201  0.101531391

VASP's OUTCAR for polymorph S5, relaxed in r2SCAN+rVV10
  FREE ENERGIE OF THE ION-ELECTRON SYSTEM (eV)
  ---------------------------------------------------
  free  energy   TOTEN  =      -769.50572346 eV
  energy  without entropy=     -769.50572346  energy(sigma->0) =     -769.50572346
  in kB      -2.44570    -2.36553    -2.34254    -0.01807    -0.04650     0.05598
  external pressure =       -2.38 kB  Pullay stress =        0.00 kB
 VOLUME and BASIS-vectors are now :
 -----------------------------------------------------------------------------
  energy-cutoff  :      600.00
  volume of cell :      663.04
      direct lattice vectors                 reciprocal lattice vectors
     8.137067835  0.005488850  0.010231449     0.122963125 -0.029090694 -0.039057424
     1.963512297  8.289133036  0.007757097    -0.000049734  0.120675228 -0.025185130
     3.610837730  2.054605296  9.837566179    -0.000127847 -0.000064899  0.101711639
  length of vectors
     8.137076119  8.518519073 10.678822986     0.132256119  0.123275317  0.101711740

VASP's OUTCAR for polymorph F3, relaxed in r2SCAN+D3(BJ)
  FREE ENERGIE OF THE ION-ELECTRON SYSTEM (eV)
  ---------------------------------------------------
  free  energy   TOTEN  =      -784.73429987 eV
  energy  without entropy=     -784.73429987  energy(sigma->0) =     -784.73429987
 Edisp (eV)   -4.03850
  in kB      -2.74835    -1.88070    -1.91887    -0.03529     0.08744    -0.02268
  external pressure =       -2.18 kB  Pullay stress =        0.00 kB
 VOLUME and BASIS-vectors are now :
 -----------------------------------------------------------------------------
  energy-cutoff  :      600.00
  volume of cell :      665.48
      direct lattice vectors                 reciprocal lattice vectors
     6.710408617 -0.001210062  0.000778397     0.149022926  0.028296695  0.037914418
    -1.930284437 10.165560698  0.000128294     0.000014383  0.098373723  0.028931987
    -1.937274080 -2.868863840  9.755592567    -0.000011891 -0.000003551  0.102501900
  length of vectors
     6.710408771 10.347203599 10.351569781     0.156352290  0.102539990  0.102501901

VASP's OUTCAR for polymorph F3, relaxed in r2SCAN+D4
  FREE ENERGIE OF THE ION-ELECTRON SYSTEM (eV)
  ---------------------------------------------------
  free  energy   TOTEN  =      -783.15538597 eV
  energy  without entropy=     -783.15538597  energy(sigma->0) =     -783.15538597
  Edisp (eV):   -2.44508
  in kB      -1.61479    -0.93354    -0.85761    -0.02962     0.14154    -0.03281
  external pressure =       -1.14 kB  Pullay stress =        0.00 kB
 VOLUME and BASIS-vectors are now :
 -----------------------------------------------------------------------------
  energy-cutoff  :      600.00
  volume of cell :      668.46
      direct lattice vectors                 reciprocal lattice vectors
     6.716690726 -0.002298220  0.001071667     0.148886480  0.028292739  0.037870005
    -1.933736640 10.186060190 -0.007507317     0.000028980  0.098200230  0.028959949
    -1.938197790 -2.881505492  9.772830276    -0.000016304  0.000072333  0.102342597
  length of vectors
     6.716691205 10.367989967 10.371494404     0.156210756  0.102381466  0.102342624

VASP's OUTCAR for polymorph F3, relaxed in r2SCAN+rVV10
  FREE ENERGIE OF THE ION-ELECTRON SYSTEM (eV)
  ---------------------------------------------------
  free  energy   TOTEN  =      -769.51004889 eV
  energy  without entropy=     -769.51004889  energy(sigma->0) =     -769.51004889
  in kB      -2.87116    -2.21375    -1.99523     0.02720     0.09894     0.01585
  external pressure =       -2.36 kB  Pullay stress =        0.00 kB
 VOLUME and BASIS-vectors are now :
 -----------------------------------------------------------------------------
  energy-cutoff  :      600.00
  volume of cell :      665.18
      direct lattice vectors                 reciprocal lattice vectors
     6.710461920  0.001128816  0.010164358     0.148958624  0.028448396  0.038046055
    -1.940642220 10.172571872 -0.008357311    -0.000060193  0.098315751  0.028820342
    -1.942749326 -2.857169609  9.742696385    -0.000155457  0.000054656  0.102626019
  length of vectors
     6.710469713 10.356031120 10.337205907     0.156350520  0.102452929  0.102626152

VASP's OUTCAR for polymorph S19, relaxed in r2SCAN+D3(BJ)
  FREE ENERGIE OF THE ION-ELECTRON SYSTEM (eV)
  ---------------------------------------------------
  free  energy   TOTEN  =      -784.64056741 eV
  energy  without entropy=     -784.64056741  energy(sigma->0) =     -784.64056741
 Edisp (eV)   -4.11570
  in kB      -2.24296    -2.10534    -2.02314     0.05084    -0.02840    -0.04317
  external pressure =       -2.12 kB  Pullay stress =        0.00 kB
 VOLUME and BASIS-vectors are now :
 -----------------------------------------------------------------------------
  energy-cutoff  :      600.00
  volume of cell :      652.46
      direct lattice vectors                 reciprocal lattice vectors
     8.145706475  0.006972217 -0.003431501     0.122759220  0.028962685  0.047356642
    -2.082373429  8.828185552 -0.001212503    -0.000073314  0.113263971  0.056100549
    -2.439539605 -4.495675734  9.073337911     0.000046417  0.000026089  0.110238430
  length of vectors
     8.145710181  9.070454272 10.415753196     0.134726815  0.126396219  0.110238443

VASP's OUTCAR for polymorph S19, relaxed in r2SCAN+D4
  FREE ENERGIE OF THE ION-ELECTRON SYSTEM (eV)
  ---------------------------------------------------
  free  energy   TOTEN  =      -783.02778715 eV
  energy  without entropy=     -783.02778715  energy(sigma->0) =     -783.02778715
  Edisp (eV):   -2.48102
  in kB      -2.05242    -1.91493    -1.91639     0.11338    -0.02053    -0.04492
  external pressure =       -1.96 kB  Pullay stress =        0.00 kB
 VOLUME and BASIS-vectors are now :
 -----------------------------------------------------------------------------
  energy-cutoff  :      600.00
  volume of cell :      657.19
      direct lattice vectors                 reciprocal lattice vectors
     8.151642650  0.003424870 -0.001309503     0.122670194  0.028738100  0.047351824
    -2.087735489  8.897923453  0.008310235    -0.000038190  0.112324470  0.056043133
    -2.436995373 -4.519264648  9.056077211     0.000017773 -0.000098918  0.110378506
  length of vectors
     8.151643475  9.139570576 10.410342639     0.134595877  0.125529362  0.110378552

VASP's OUTCAR for polymorph S19, relaxed in r2SCAN+rVV10
  FREE ENERGIE OF THE ION-ELECTRON SYSTEM (eV)
  ---------------------------------------------------
  free  energy   TOTEN  =      -769.41347122 eV
  energy  without entropy=     -769.41347122  energy(sigma->0) =     -769.41347122
  in kB      -1.58537    -1.49635    -1.51220     0.03442     0.00228    -0.12653
  external pressure =       -1.53 kB  Pullay stress =        0.00 kB
 VOLUME and BASIS-vectors are now :
 -----------------------------------------------------------------------------
  energy-cutoff  :      600.00
  volume of cell :      651.10
      direct lattice vectors                 reciprocal lattice vectors
     8.143786008  0.005847370  0.005534162     0.122739821  0.029285783  0.047327137
    -2.095743429  8.811910186 -0.017590635    -0.000119505  0.113565869  0.055864386
    -2.434269045 -4.468119625  9.077965780    -0.000075057  0.000202206  0.110236236
  length of vectors
     8.143789987  9.057715555 10.406691188     0.134768612  0.126562437  0.110236447

VASP's OUTCAR for polymorph S26, relaxed in r2SCAN+D3(BJ)
  FREE ENERGIE OF THE ION-ELECTRON SYSTEM (eV)
  ---------------------------------------------------
  free  energy   TOTEN  =      -784.70232952 eV
  energy  without entropy=     -784.70232952  energy(sigma->0) =     -784.70232952
 Edisp (eV)   -4.03616
  in kB      -1.26882    -1.34575    -1.39954     0.00000    -0.00000    -0.00394
  external pressure =       -1.34 kB  Pullay stress =        0.00 kB
 VOLUME and BASIS-vectors are now :
 -----------------------------------------------------------------------------
  energy-cutoff  :      600.00
  volume of cell :      665.69
      direct lattice vectors                 reciprocal lattice vectors
    -3.307498947  0.000000000  7.430993688    -0.000052176 -0.000000000  0.134548281
     5.496501346 -8.147731447  0.002131456     0.090951258 -0.061366775  0.040481960
     5.496501346  8.147731447  0.002131456     0.090951258  0.061366775  0.040481960
  length of vectors
     8.133831599  9.828380300  9.828380300     0.134548291  0.116947858  0.116947858

VASP's OUTCAR for polymorph S26, relaxed in r2SCAN+D4
  FREE ENERGIE OF THE ION-ELECTRON SYSTEM (eV)
  ---------------------------------------------------
  free  energy   TOTEN  =      -783.12572901 eV
  energy  without entropy=     -783.12572901  energy(sigma->0) =     -783.12572901
  Edisp (eV):   -2.43839
  in kB      -2.13665    -2.06961    -2.38609     0.00000    -0.00000     0.06740
  external pressure =       -2.20 kB  Pullay stress =        0.00 kB
 VOLUME and BASIS-vectors are now :
 -----------------------------------------------------------------------------
  energy-cutoff  :      600.00
  volume of cell :      670.15
      direct lattice vectors                 reciprocal lattice vectors
    -3.314982006  0.000000000  7.444422472    -0.000023733 -0.000000000  0.134318186
     5.506326900 -8.173679366  0.000972944     0.090797490 -0.061171962  0.040431887
     5.506326900  8.173679366  0.000972944     0.090797490  0.061171962  0.040431887
  length of vectors
     8.149143000  9.855387930  9.855387930     0.134318188  0.116708742  0.116708742

VASP's OUTCAR for polymorph S26, relaxed in r2SCAN+rVV10
  FREE ENERGIE OF THE ION-ELECTRON SYSTEM (eV)
  ---------------------------------------------------
  free  energy   TOTEN  =      -769.46110276 eV
  energy  without entropy=     -769.46110276  energy(sigma->0) =     -769.46110276
  in kB      -1.81548    -1.58046    -1.61126     0.00000     0.00000     0.15328
  external pressure =       -1.67 kB  Pullay stress =        0.00 kB
 VOLUME and BASIS-vectors are now :
 -----------------------------------------------------------------------------
  energy-cutoff  :      600.00
  volume of cell :      666.02
      direct lattice vectors                 reciprocal lattice vectors
    -3.319667288 -0.000000000  7.427660360    -0.000136224 -0.000000000  0.134571013
     5.499433030 -8.148777237  0.005566990     0.090877348 -0.061358899  0.040616095
     5.499433030  8.148777237  0.005566990     0.090877348  0.061358899  0.040616095
  length of vectors
     8.135743932  9.830888317  9.830888317     0.134571082  0.116932776  0.116932776

VASP's OUTCAR for polymorph S18, relaxed in r2SCAN+D3(BJ)
  FREE ENERGIE OF THE ION-ELECTRON SYSTEM (eV)
  ---------------------------------------------------
  free  energy   TOTEN  =      -784.65357129 eV
  energy  without entropy=     -784.65357129  energy(sigma->0) =     -784.65357129
 Edisp (eV)   -4.08936
  in kB      -1.15975    -1.01466    -1.14739    -0.02623     0.24409    -0.04051
  external pressure =       -1.11 kB  Pullay stress =        0.00 kB
 VOLUME and BASIS-vectors are now :
 -----------------------------------------------------------------------------
  energy-cutoff  :      600.00
  volume of cell :      656.71
      direct lattice vectors                 reciprocal lattice vectors
     8.115707127 -0.009370600  0.002464095     0.123199812 -0.025945453 -0.039250895
     1.768287259  8.365475492  0.020550055     0.000148690  0.119593298 -0.034926036
     3.677769193  2.821901435  9.678377089    -0.000031682 -0.000247326  0.103407259
  length of vectors
     8.115712910  8.550347498 10.731267261     0.131878706  0.124588953  0.103407560

VASP's OUTCAR for polymorph S18, relaxed in r2SCAN+D4
  FREE ENERGIE OF THE ION-ELECTRON SYSTEM (eV)
  ---------------------------------------------------
  free  energy   TOTEN  =      -783.05391659 eV
  energy  without entropy=     -783.05391659  energy(sigma->0) =     -783.05391659
  Edisp (eV):   -2.46195
  in kB      -3.08228    -2.88916    -2.97486    -0.03990    -0.07534     0.02263
  external pressure =       -2.98 kB  Pullay stress =        0.00 kB
 VOLUME and BASIS-vectors are now :
 -----------------------------------------------------------------------------
  energy-cutoff  :      600.00
  volume of cell :      662.58
      direct lattice vectors                 reciprocal lattice vectors
     8.127984368 -0.003929364 -0.000952716     0.123014502 -0.026150014 -0.039150975
     1.776580734  8.390456572 -0.022103280     0.000053563  0.119081668 -0.034170467
     3.681131027  2.783756886  9.706966839     0.000012196  0.000268589  0.102937142
  length of vectors
     8.127985373  8.576507981 10.748266523     0.131716323  0.123887317  0.102937493

VASP's OUTCAR for polymorph S18, relaxed in r2SCAN+rVV10
  FREE ENERGIE OF THE ION-ELECTRON SYSTEM (eV)
  ---------------------------------------------------
  free  energy   TOTEN  =      -769.42521374 eV
  energy  without entropy=     -769.42521374  energy(sigma->0) =     -769.42521374
  in kB      -0.73926    -0.71512    -0.86855    -0.06189     0.26395    -0.06285
  external pressure =       -0.77 kB  Pullay stress =        0.00 kB
 VOLUME and BASIS-vectors are now :
 -----------------------------------------------------------------------------
  energy-cutoff  :      600.00
  volume of cell :      657.15
      direct lattice vectors                 reciprocal lattice vectors
     8.115178246  0.014680324  0.008673185     0.123314433 -0.025789264 -0.039202275
     1.762657659  8.360823164  0.044427399    -0.000180462  0.119823971 -0.033964091
     3.662475112  2.756960857  9.706988990    -0.000109355 -0.000525373  0.103209033
  length of vectors
     8.115196159  8.544723506 10.734998480     0.131940721  0.124544675  0.103210428

VASP's OUTCAR for polymorph S98, relaxed in r2SCAN+D3(BJ)
  FREE ENERGIE OF THE ION-ELECTRON SYSTEM (eV)
  ---------------------------------------------------
  free  energy   TOTEN  =      -785.08767451 eV
  energy  without entropy=     -785.08767451  energy(sigma->0) =     -785.08767451
 Edisp (eV)   -4.76523
  in kB      -1.62474    -0.97026    -1.30813    -0.01536     0.01766     0.01783
  external pressure =       -1.30 kB  Pullay stress =        0.00 kB
 VOLUME and BASIS-vectors are now :
 -----------------------------------------------------------------------------
  energy-cutoff  :      600.00
  volume of cell :      563.92
      direct lattice vectors                 reciprocal lattice vectors
     6.713827838  0.000334539 -0.000128478     0.148946351  0.000068180  0.001424977
    -0.004479504  9.800894361 -0.000717847    -0.000003978  0.102035738  0.057827546
    -0.079769463 -4.857140243  8.570337346     0.000002233  0.000008547  0.116686386
  length of vectors
     6.713827848  9.800895411  9.851337815     0.148953183  0.117283063  0.116686387

VASP's OUTCAR for polymorph S98, relaxed in r2SCAN+D4
  FREE ENERGIE OF THE ION-ELECTRON SYSTEM (eV)
  ---------------------------------------------------
  free  energy   TOTEN  =      -783.15309922 eV
  energy  without entropy=     -783.15309922  energy(sigma->0) =     -783.15309922
  Edisp (eV):   -2.81062
  in kB      -0.10767     0.51441     0.15506    -0.00795     0.02578    -0.01880
  external pressure =        0.19 kB  Pullay stress =        0.00 kB
 VOLUME and BASIS-vectors are now :
 -----------------------------------------------------------------------------
  energy-cutoff  :      600.00
  volume of cell :      566.88
      direct lattice vectors                 reciprocal lattice vectors
     6.722415181  0.001210610 -0.001357882     0.148756345  0.000048901  0.001449396
    -0.003207664  9.820785382 -0.002127580    -0.000006678  0.101837355  0.057730552
    -0.082072506 -4.868240523  8.587622588     0.000023520  0.000025238  0.116461196
  length of vectors
     6.722415427  9.820786136  9.871867270     0.148763413  0.117062648  0.116461201
